# Phonons of MnO2 in DFT: MnSnOF6

Calculated with VASP (r²SCAN+rVV10) and phonopy.

## The displacements

| Run | Atom | Displacement (Å) | Energy above the undisplaced cell (meV) | Restoring force over displacement (eV/Å²) | Electronic steps |
| --- | --- | --- | --- | --- | --- |
| 1 | Mn 1 | −0.0167 0.0000 −0.0110 | 5.39 | 25.660 | 23 |
| 2 | Mn 1 | 0.0000 −0.0168 −0.0108 | 5.33 | 25.408 | 24 |
| 3 | O 33 | −0.0167 0.0000 −0.0110 | 3.43 | 15.719 | 22 |
| 4 | O 33 | 0.0000 −0.0168 −0.0108 | 3.52 | 16.312 | 23 |
| 5 | O 33 | 0.0167 0.0000 0.0110 | 3.52 | 16.280 | 23 |
| 6 | O 33 | 0.0000 0.0168 0.0108 | 3.50 | 16.003 | 22 |
| 7 | Mn 1 | 0.0167 0.0000 0.0110 | 5.39 | 25.679 | 22 |
| 8 | Mn 1 | 0.0000 0.0168 0.0108 | 5.32 | 25.413 | 22 |

## The run that the report quotes

```
DAV:  16    -0.108102196399E+04    0.12970E-02   -0.57103E-03 32688   0.481E-01    0.681E-01
DAV:  17    -0.108101569703E+04    0.62670E-02   -0.12617E-02 32872   0.104E+00    0.932E-02
DAV:  18    -0.108101571844E+04   -0.21404E-04   -0.16645E-03 35192   0.153E-01    0.289E-02
DAV:  19    -0.108101570032E+04    0.18123E-04   -0.10473E-04 28608   0.470E-02    0.162E-02
DAV:  20    -0.108101567756E+04    0.22755E-04   -0.28848E-06 12776   0.291E-02    0.796E-03
DAV:  21    -0.108101564947E+04    0.28087E-04   -0.27096E-06 11720   0.142E-02    0.345E-03
DAV:  22    -0.108101565230E+04   -0.28317E-05   -0.24285E-06 10680   0.137E-02
   1 F= -.10810157E+04 E0= -.10810157E+04  d E =-.170503E-32  mag=    95.9999
```

```
  FREE ENERGIE OF THE ION-ELECTRON SYSTEM (eV)
  ---------------------------------------------------
  free  energy   TOTEN  =     -1081.01565230 eV

  energy  without entropy=    -1081.01565230  energy(sigma->0) =    -1081.01565230
 POSITION                                       TOTAL-FORCE (eV/Angst)
 -----------------------------------------------------------------------------------
     -5.24058     -8.10160    -10.00173        -0.009774      0.005613     -0.003125
      3.40143     -8.10160    -12.85936        -0.003601      0.002132     -0.000680
      3.40143     -8.10160    -10.00173        -0.002061      0.002207      0.000682
     -5.24058     -8.10160    -12.85936        -0.006629      0.007056      0.002384
     -0.91957     -8.10160    -10.00173        -0.007495      0.006879     -0.013730
     -0.91957     -8.10160     -7.14409        -0.022474      0.040508      0.036331
     -0.91957     -8.10160    -15.71700        -0.055131      0.059102      0.077274
     -0.91957     -8.10160    -12.85936        -0.002865      0.002238     -0.006582
     -5.24058     -3.65493    -10.00173        -0.001829     -0.001942     -0.002035
     -5.24058     -3.65493     -7.14409         0.007108     -0.010946      0.002649
      3.40143     -3.65493    -10.00173        -0.005558      0.002042      0.003358
      3.40143     -3.65493     -7.14409        -0.003330     -0.000315     -0.001509
     -0.91957     -3.65493    -10.00173         0.002362     -0.007214      0.004174
     -0.91957     -3.65493     -7.14409        -0.000156     -0.001448      0.002263
     -0.91957     -3.65493     -4.28645        -0.000200     -0.002995     -0.002432
     -0.91957     -3.65493    -12.85936         0.001418     -0.008965     -0.004396
     -5.56193     -5.87827    -11.43054        -0.007838     -0.009471      0.001123
     -5.56193     -5.87827     -8.57291        -0.005949     -0.008132     -0.008485
      3.08008     -5.87827    -11.43054         0.000694     -0.001359     -0.001911
      3.08008     -5.87827     -8.57291        -0.005144     -0.007601      0.014312
     -1.24093     -5.87827    -11.43054        -0.000492     -0.002018     -0.002251
     -1.24093     -5.87827     -8.57291         0.001685      0.001114      0.000817
     -1.24093     -5.87827     -5.71527         0.005041     -0.006192      0.007887
     -1.24093     -5.87827    -14.28818         0.000724     -0.006993     -0.006962
      3.08008     -1.43159     -5.71527         0.001368      0.001090     -0.002369
     -5.56193     -1.43159     -8.57291         0.009487      0.000453     -0.006986
     -5.56193     -1.43159     -5.71527         0.006502      0.000850      0.007376
      3.08008     -1.43159     -8.57291         0.001597      0.000832      0.001381
     -1.24093     -1.43159    -11.43054         0.023253      0.047818      0.033411
     -1.24093     -1.43159     -8.57291         0.009563      0.012600      0.001554
     -1.24093     -1.43159     -5.71527         0.003974      0.002053     -0.001008
     -1.24093     -1.43159     -2.85764        -0.003551     -0.001275     -0.007386
      1.24093     -7.46177     -5.71527         0.025305      0.052655      0.033503
      1.24093     -7.46177    -14.28818        -0.007430     -0.002052     -0.007638
      1.24093     -7.46177    -11.43054         0.000205      0.001372     -0.001075
      1.24093     -7.46177     -8.57291         0.005743      0.011858      0.001401
     -3.08008     -7.46177    -11.43054        -0.002170      0.000706     -0.002446
     -3.08008     -7.46177     -8.57291        -0.002006      0.000133      0.001137
      5.56193     -7.46177    -11.43054         0.002902      0.000171      0.007315
      5.56193     -7.46177     -8.57291         0.005877     -0.000108     -0.007393
      1.24093     -3.01509     -5.71527        -0.004114     -0.002721     -0.002583
      1.24093     -3.01509     -2.85764        -0.003017     -0.007637     -0.007089
      1.24093     -3.01509    -11.43054         0.001174     -0.006638      0.007575
      1.24093     -3.01509     -8.57291        -0.002138      0.000507      0.000783
      5.56193     -3.01509     -5.71527        -0.011606     -0.010274      0.000966
     -3.08008     -3.01509     -8.57291        -0.008670     -0.008012      0.014089
     -3.08008     -3.01509     -5.71527        -0.002880     -0.001863     -0.002190
      5.56193     -3.01509     -8.57291        -0.009564     -0.008745     -0.008856
      0.91957     -5.23843     -4.28645         0.005184     -0.009744     -0.004644
      0.91957     -5.23843    -12.85936         0.003480     -0.003666     -0.002714
      0.91957     -5.23843    -10.00173         0.003501     -0.002230      0.002178
      0.91957     -5.23843     -7.14409         0.006129     -0.008013      0.003932
     -3.40143     -5.23843    -10.00173         0.000556     -0.001134     -0.001987
     -3.40143     -5.23843     -7.14409        -0.001670      0.001212      0.003237
      5.24058     -5.23843    -10.00173         0.011060     -0.011891      0.002432
      5.24058     -5.23843     -7.14409         0.002017     -0.002666     -0.002019
      0.91957     -0.79175     -4.28645         0.000808      0.001499     -0.006732
      0.91957     -0.79175     -1.42882        -0.044200      0.053135      0.066830
      0.91957     -0.79175    -10.00173        -0.019885      0.040432      0.034749
      0.91957     -0.79175     -7.14409        -0.003707      0.005982     -0.014206
      5.24058     -0.79175     -4.28645        -0.002496      0.006226      0.002138
     -3.40143     -0.79175     -7.14409         0.001807      0.001314      0.000410
     -3.40143     -0.79175     -4.28645         0.000191      0.001403     -0.000671
      5.24058     -0.79175     -7.14409        -0.005913      0.004927     -0.003438
      0.00000     -8.87653     -5.70446         0.022750     -0.372525     -0.360465
      0.00000      0.00000     -8.57291         0.033259     -0.043592      0.075784
      0.00000      0.00000     -5.71527        -0.004413     -0.000367      0.015814
      0.00000      0.00000     -2.85764         0.032715     -0.042501      0.074387
     -4.32100      0.00000     -5.71527         0.000814     -0.007029      0.000059
     -4.32100      0.00000     -2.85764         0.006300     -0.004991      0.006753
      4.32100      0.00000     -5.71527         0.001238     -0.006682      0.000029
      4.32100      0.00000     -2.85764        -0.007800     -0.012748     -0.005551
      0.00000     -4.44668     -5.71527         0.000920      0.013221      0.000852
      0.00000     -4.44668     -2.85764         0.002377      0.016188      0.010515
      0.00000     -4.44668    -11.43054         0.000519      0.012709      0.000897
      0.00000     -4.44668     -8.57291        -0.005465      0.002568     -0.010747
      4.32100     -4.44668     -5.71527         0.010929      0.012376      0.005632
     -4.32100     -4.44668     -8.57291         0.006614      0.012265      0.005690
     -4.32100     -4.44668     -5.71527        -0.003991      0.005743     -0.016407
      4.32100     -4.44668     -8.57291         0.007231      0.012386      0.005962
     -6.48151     -6.67002    -10.00173         0.031977      0.031496      0.039399
      2.16050     -6.67002    -12.85936         0.001986      0.003587      0.008935
      2.16050     -6.67002    -10.00173        -0.006687     -0.003696     -0.000955
      2.16050     -6.67002     -7.14409         0.020587      0.016461     -0.057945
     -2.16050     -6.67002    -10.00173         0.004827     -0.002894     -0.001523
     -2.16050     -6.67002     -7.14409         0.006386     -0.008119     -0.021310
      6.48151     -6.67002    -10.00173        -0.047263      0.054899      0.002921
     -2.16050     -6.67002    -12.85936        -0.001211      0.003761      0.009746
      2.16050     -2.22334     -4.28645        -0.001356      0.003176      0.009546
     -6.48151     -2.22334     -7.14409        -0.046282      0.054196      0.002266
      2.16050     -2.22334    -10.00173         0.006436     -0.007263     -0.020724
      2.16050     -2.22334     -7.14409         0.004505     -0.003089     -0.001596
     -2.16050     -2.22334    -10.00173         0.020437      0.015951     -0.057376
     -2.16050     -2.22334     -7.14409        -0.006460     -0.003548     -0.001082
     -2.16050     -2.22334     -4.28645         0.001780      0.003553      0.009369
      6.48151     -2.22334     -7.14409         0.031167      0.030649      0.039001
 -----------------------------------------------------------------------------------
    total drift:                                0.000233      0.002070      0.002509
```

## Frequencies at the wave vectors that the supercell holds, in THz

(0.000, 0.500, 0.500): 4.75 4.75 5.28 5.28 8.52 8.52 9.19 9.19 12.01 12.01 16.54 16.54 16.85 16.85 18.70 18.70 23.09 23.09

(0.250, 0.250, −0.250): 5.14 5.84 6.66 7.98 8.75 9.42 10.03 10.22 11.31 12.03 15.79 16.58 17.60 17.85 18.11 19.84 21.71 22.93

(0.000, 0.500, 0.000): 5.37 5.37 5.51 5.51 8.55 8.55 9.77 9.77 12.02 12.02 15.89 15.89 17.05 17.05 19.81 19.81 23.66 23.66

(0.000, 0.000, 0.500): 5.45 5.45 5.99 5.99 8.44 8.44 9.77 9.77 12.08 12.08 15.89 15.89 17.05 17.05 19.85 19.85 23.62 23.62

(0.500, 0.500, 0.500): 6.11 6.11 8.45 8.45 8.54 8.54 9.25 9.25 13.90 13.90 16.54 16.54 17.37 17.37 17.49 17.49 22.18 22.18

(0.500, 0.000, 0.500): 6.61 6.61 7.44 7.44 8.47 8.47 9.26 9.26 13.89 13.89 16.95 16.95 17.24 17.24 19.58 19.58 20.36 20.36

(0.500, 0.500, 0.000): 6.78 6.78 7.56 7.56 8.64 8.64 9.24 9.24 13.90 13.90 17.05 17.05 17.34 17.34 19.56 19.56 20.12 20.12

(0.500, 0.000, 0.000): 7.29 7.29 8.38 8.38 9.06 9.06 9.54 9.54 13.65 13.65 15.55 15.55 17.34 17.34 18.40 18.40 22.03 22.03

Further known sources of error: the phonons' missing dipole–dipole term.
